# Thermal expansion and heat capacity: Al3Co2Cu9B2P2Cl36, polymorph F3

The nominal charges in Al3Co2Cu9B2P2Cl36 are Al +3, Co +3, Cu +1, B +3, P +3 and Cl -1.

Thermal expansion and heat capacity of polymorph F3, from harmonic phonons in the learned potential
Polymorph F3 is an ensemble of orderings. The values are for ordering F3-2 (P1, 54 atoms) and ordering F3-1 (P1, 54 atoms), which stand for 71% and 26% of its weight at 300 K, each for itself and for any uncalculated orderings that are assigned to it. Its values are their averages with those weights, scaled to add up to one, at every temperature, and a spread is their weighted standard deviation. Each is a periodic ordering, so disorder within a crystal isn't included.
| At 300 K | Value | Error bar | The bar covers | Spread among orderings |
| --- | --- | --- | --- | --- |
| Volume expansion, first order (10⁻⁶/K) | 114.7 | ±33.9 | supercell, mesh and strain; the two theories | 0.4 |
| Volume expansion, quasi-harmonic over volume (10⁻⁶/K) | 148.5 | ±33.9 | the two theories; the fit's range | 27.6 |
| Grüneisen parameter, αBV/Cv | 0.89 | ±0.27 | supercell, mesh and strain; the two theories | 0.00 |
| Cp (J/(K mol of atoms)) | 23.01 | ±0.43 | supercell, mesh and strain; the expansion's bar | 0.08 |
| Vibrational entropy (J/(K mol of atoms)) | 35.63 | ±0.02 | supercell, mesh and strain | 0.04 |
| Static bulk modulus (GPa) | 12.0 | ±0.1 | supercell, mesh and strain | 0.1 |
| Bulk modulus, quasi-harmonic over volume (GPa) | 8.8 | ±0.1 | the fit's range | 0.9 |
| Cp (J/(g K)) | 0.583 | ±0.011 | supercell, mesh and strain; the expansion's bar | 0.002 |
| Debye temperature of the hot limit, from the mean square frequency (K) | 510 | not calculated | nothing | 0 |

Linear expansion of ordering F3-2 at 300 K, to first order (10⁻⁶/K)
| Run | Along a | Along b | Along c | Least principal value | Middle | Greatest |
| --- | --- | --- | --- | --- | --- | --- |
| Main | 59.1 | 24.7 | 5.3 | −10.3 | 60.4 | 64.3 |
| Repeated with other settings | 59.9 | 24.4 | 7.3 | −4.0 | 51.3 | 66.9 |

Against temperature
| T (K) | Volume expansion, first order (10⁻⁶/K) | Volume expansion, quasi-harmonic over volume (10⁻⁶/K) | Cp, first order (J/(g K)) | Bulk modulus, quasi-harmonic over volume (GPa) |
| --- | --- | --- | --- | --- |
| 100 | 97.0 | 107.5 | 0.379 | 10.9 |
| 200 | 110.9 | 131.4 | 0.520 | 9.9 |
| 300 | 114.7 | 148.5 | 0.583 | 8.8 |
| 400 | 116.1 | none | 0.617 | none |

Sources of the error bar on the first-order volume expansion of ordering F3-2, added in quadrature
| Source | Arithmetic | Change (10⁻⁶/K) |
| --- | --- | --- |
| supercell, mesh and strain | 114.25 − 114.42 | −0.17 |
| the two theories | 131.79 − 114.42 | 17.37 |

Sources of the error bar on the first-order volume expansion of ordering F3-1, which adds most to the mean bar, added in quadrature
| Source | Arithmetic | Change (10⁻⁶/K) |
| --- | --- | --- |
| supercell, mesh and strain | 106.80 − 115.29 | −8.49 |
| the two theories | 194.25 − 115.29 | 78.96 |

Limits and warnings
Each error bar is the weighted mean of the orderings' own.
No bar covers anharmonicity beyond the quasi-harmonic level or the functional's error.
The potential has no spins, so magnetic order, its heat capacity and its coupling to the lattice are left out.
In ordering F3-2 55% of the rms force at 600 K isn't harmonic, so its values at that temperature and above are rough.
For Cu in ordering F3-2 57% of the rms force isn't harmonic at 300 K, so that element's motion is rough from there.
In ordering F3-1 43% of the rms force at 300 K isn't harmonic, so its values at that temperature and above are rough.
No separate long-range electric term is added to the phonons, so the splitting of longitudinal from transverse optical modes is missing at Γ and rough near it.
Values above room temperature assume that the phase survives.

Wall time and hardware
The relaxation and the phonons at rest, under strain and at each volume, with their tests, in the learned potential, for ordering F3-2 (54 atoms in the cell): 44 s on one H100 and 20 CPU cores, both shared with up to five other calculations.
The relaxation and the phonons at rest, under strain and at each volume, with their tests, in the learned potential, for ordering F3-1 (54 atoms in the cell): 51 s on one H100 and 20 CPU cores, both shared with up to five other calculations.


The route over volume fits a parabola to the phonons' free energy and entropy. On the same volumes, other polynomials give:
| T (K) | Fit | Volume expansion (10⁻⁶/K) | Bulk modulus (GPa) |
| --- | --- | --- | --- |
| 300 | Parabola, as above | 148.5 | 8.8 |
| 300 | Cubic | 157.9 | 8.3 |
| 300 | Quartic | 175.9 | 7.6 |
So these quasi-harmonic values hang on the fit's order, which no bar covers. The higher orders also follow the noise more, so they
  don't replace the parabola's.